# The sliding calculation for S2: MgTiH2N

Its self-consistent runs, the preliminary ones and those for corrections included. Energies and band edges depend on the cutoff and k-points, and different programs and functionals share no zero
| Program | Functional | Cutoff (eV) | Cell | Å³/atom | k-points | Energy (eV) | Pressure (GPa) | Largest force (eV/Å) |
| --- | --- | --- | --- | --- | --- | --- | --- | --- |
| VASP | r2scan+rvv10 | 600 | Mg4Ti4N4H8 | 8.833 | 74 | −157.62085 | 0.038 | 0.0608 |
| VASP | r2scan+rvv10 | 600 | Mg4Ti4N4H8 | 8.825 | 488 | −157.32444 | 0.352 | 0.5399 |
| VASP | r2scan+rvv10 | 600 | Mg4Ti4N4H8 | 8.892 | 101 | −157.61731 | −0.037 | 0.0828 |
| VASP | r2scan+rvv10 | 600 | Mg4Ti4N4H8 | 9.060 | 488 | −157.51357 | −0.077 | 0.3374 |
| VASP | r2scan+rvv10 | 600 | Mg4Ti4N4H8 | 9.153 | 488 | −157.51774 | −0.135 | 0.3535 |
| VASP | r2scan+rvv10 | 600 | Mg4Ti4N4H8 | 8.825 | 488 | −157.47094 | 0.159 | 0.3040 |
| VASP | r2scan+rvv10 | 600 | Mg4Ti4N4H8 | 8.988 | 488 | −157.54343 | −0.071 | 0.2812 |
| VASP | r2scan+rvv10 | 600 | Mg4Ti4N4H8 | 9.054 | 488 | −157.54564 | −0.119 | 0.2961 |
| VASP | r2scan+rvv10 | 600 | Mg4Ti4N4H8 | 8.825 | 462 | −157.19674 | 0.510 | 0.6812 |
| VASP | r2scan+rvv10 | 600 | Mg4Ti4N4H8 | 9.062 | 462 | −157.48777 | −0.045 | 0.3791 |
| VASP | r2scan+rvv10 | 600 | Mg4Ti4N4H8 | 9.220 | 462 | −157.50230 | −0.139 | 0.3920 |
| VASP | r2scan+rvv10 | 600 | Mg4Ti4N4H8 | 9.170 | 462 | −157.50403 | −0.125 | 0.3814 |
| VASP | r2scan+rvv10 | 600 | Mg4Ti4N4H8 | 8.825 | 462 | −157.48845 | 0.149 | 0.2879 |
| VASP | r2scan+rvv10 | 600 | Mg4Ti4N4H8 | 8.977 | 462 | −157.54875 | −0.070 | 0.2707 |
| VASP | r2scan+rvv10 | 600 | Mg4Ti4N4H8 | 9.035 | 462 | −157.55069 | −0.117 | 0.2844 |
| VASP | r2scan+rvv10 | 600 | Mg4Ti4N4H8 | 8.875 | 236 | −157.52597 | 0.010 | 0.2754 |
| VASP | r2scan+rvv10 | 600 | Mg4Ti4N4H8 | 8.981 | 236 | −157.55167 | −0.081 | 0.2752 |
| VASP | r2scan+rvv10 | 600 | Mg4Ti4N4H8 | 9.023 | 236 | −157.55267 | −0.108 | 0.2840 |
| VASP | r2scan+rvv10 | 600 | Mg4Ti4N4H8 | 8.861 | 236 | −157.20602 | 0.464 | 0.6344 |
| VASP | r2scan+rvv10 | 600 | Mg4Ti4N4H8 | 9.098 | 236 | −157.48313 | −0.057 | 0.4005 |
| VASP | r2scan+rvv10 | 600 | Mg4Ti4N4H8 | 9.227 | 236 | −157.49574 | −0.141 | 0.4053 |
